# Inelastic neutron scattering: K3Na7Li8Si6O3F36, polymorph S15

The nominal charges in K3Na7Li8Si6O3F36 are K +1, Na +1, Li +1, Si +4, O -2 and F -1.

Inelastic neutron scattering of polymorph S15: peaks of a powder's coherent one-phonon spectrum at 20 K, from the learned potential's phonons, averaged over Q from 2 to 10 1/Å
A peak is a bin, 1.31 meV wide, that stands over three combined standard errors above the dip between it and any higher one. The search starts after the first bin that lies wholly above 0.1 THz, and at most the ten highest are listed.
| Energy (meV) | THz | S (fm² per meV and atom) | Standard error of S over ten batches of directions |
| --- | --- | --- | --- |
| 7.2 | 1.74 | 0.1506 | ±0.0032 |
| 17.7 | 4.28 | 0.0638 | ±0.0005 |
| 26.9 | 6.50 | 0.0456 | ±0.0004 |
| 34.7 | 8.40 | 0.0445 | ±0.0005 |
| 37.4 | 9.04 | 0.0430 | ±0.0004 |
| 45.2 | 10.94 | 0.0324 | ±0.0004 |
| 49.2 | 11.89 | 0.0182 | ±0.0002 |
| 57.0 | 13.79 | 0.0341 | ±0.0003 |
| 61.0 | 14.74 | 0.0265 | ±0.0003 |
| 67.5 | 16.33 | 0.0169 | ±0.0002 |

Limits and warnings
The bars cover the sampling alone. Incoherent scattering, absorption, scattering by several phonons and the modes' widths are left out, as is which Q and E an instrument can reach.
With the force constants interpolated between the supercell's own wave vectors, S15 has imaginary modes down to 0.53i THz, which are left out of any sum that meets them. At q = (1/2, 0, 0) in the conventional cell's reciprocal axes, interpolation gives 0.53i THz, and a supercell that holds that wave vector gives 0.44i THz. So the structure may distort when cold, and values that hang on the lowest modes are unsure.
In S15 48% of the rms force at 600 K isn't harmonic, so its values at that temperature and above are rough.
For Na in S15 58% of the rms force isn't harmonic at 300 K, so that element's motion is rough from there.
No separate long-range electric term is added to the phonons, so the splitting of longitudinal from transverse optical modes is missing at Γ and rough near it.

Wall time and hardware
The phonons, the pair distributions and the neutron spectra together, in the learned potential, for S15 (63 atoms in the cell): 189 s on one H100 and 20 CPU cores, both shared with up to five other calculations.
